# A shear to the peak of the stress for S24: Zn4HI7

Its self-consistent runs. A gap that is reported also takes in k-points off these meshes
| Program | Functional | Cutoff (eV) | Cell | Å³/atom | k-points | Energy (eV) | Band edges on its mesh (eV) | Pressure (GPa) | Largest force (eV/Å) |
| --- | --- | --- | --- | --- | --- | --- | --- | --- | --- |
| Our DFT code | r2scan+rvv10 | 500 | Zn8H2I14 | 35.831 | 8 | −132004.96756 | 3.2073 6.7109 | −0.098 | 0.0015 |
| Our DFT code | r2scan+rvv10 | 500 | Zn8H2I14 | 36.189 | 8 | −132004.95816 | 3.0967 6.5817 | −0.223 | 0.0008 |
| Our DFT code | r2scan+rvv10 | 500 | Zn8H2I14 | 36.189 | 8 | −132004.95270 | 3.0761 6.5744 | −0.250 | 0.0006 |
| Our DFT code | r2scan+rvv10 | 500 | Zn8H2I14 | 36.189 | 8 | −132004.96022 | 3.0929 6.5974 | −0.178 | 0.0013 |
| Our DFT code | r2scan+rvv10 | 500 | Zn8H2I14 | 35.514 | 8 | −132004.96994 | 3.3168 6.8219 | 0.005 | 0.0007 |
| Our DFT code | r2scan+rvv10 | 500 | Zn8H2I14 | 35.536 | 8 | −132004.96996 | 3.3096 6.8148 | −0.001 | 0.0011 |
| Our DFT code | r2scan+rvv10 | 500 | Zn8H2I14 | 34.658 | 8 | −132004.90591 | 3.6384 7.1129 | 0.350 | 0.0013 |
| Our DFT code | r2scan+rvv10 | 500 | Zn8H2I14 | 35.607 | 8 | −132004.92915 | 3.3012 6.7850 | −0.046 | 0.0007 |
| Our DFT code | r2scan+rvv10 | 500 | Zn8H2I14 | 35.522 | 8 | −132004.92970 | 3.3320 6.8180 | −0.002 | 0.0014 |
| Our DFT code | r2scan+rvv10 | 500 | Zn8H2I14 | 35.496 | 8 | −132004.79553 | 3.4039 6.7774 | 0.064 | 0.0014 |
| Our DFT code | r2scan+rvv10 | 500 | Zn8H2I14 | 35.818 | 8 | −132004.80213 | 3.2967 6.6988 | 0.014 | 0.0004 |
| Our DFT code | r2scan+rvv10 | 500 | Zn8H2I14 | 35.892 | 8 | −132004.80257 | 3.2711 6.6797 | 0.001 | 0.0011 |
| Our DFT code | r2scan+rvv10 | 500 | Zn8H2I14 | 36.258 | 8 | −132004.62085 | 3.2102 6.5586 | 0.057 | 0.0008 |
| Our DFT code | r2scan+rvv10 | 500 | Zn8H2I14 | 36.599 | 8 | −132004.62703 | 3.0900 6.4786 | 0.006 | 0.0007 |
| Our DFT code | r2scan+rvv10 | 500 | Zn8H2I14 | 36.627 | 8 | −132004.62780 | 3.0787 6.4707 | 0.000 | 0.0014 |
| Our DFT code | r2scan+rvv10 | 500 | Zn8H2I14 | 37.351 | 8 | −132004.45865 | 2.8229 6.3023 | 0.014 | 0.0014 |
| Our DFT code | r2scan+rvv10 | 500 | Zn8H2I14 | 37.492 | 8 | −132004.46372 | 2.7364 6.3060 | 0.056 | 0.0002 |
| Our DFT code | r2scan+rvv10 | 500 | Zn8H2I14 | 37.943 | 8 | −132004.57592 | 2.5983 6.1563 | −0.081 | 0.0010 |
| Our DFT code | r2scan+rvv10 | 500 | Zn8H2I14 | 38.284 | 8 | −132004.62608 | 2.4910 6.1028 | −0.154 | 0.0021 |
| Our DFT code | r2scan+rvv10 | 500 | Zn8H2I14 | 37.826 | 8 | −132004.70075 | 2.5927 6.2146 | −0.168 | 0.0003 |
| Our DFT code | r2scan+rvv10 | 500 | Zn8H2I14 | 36.965 | 8 | −132004.75590 | 2.8047 6.4275 | −0.095 | 0.0017 |
| Our DFT code | r2scan+rvv10 | 500 | Zn8H2I14 | 36.327 | 8 | −132004.76544 | 2.9878 6.5929 | 0.006 | 0.0012 |
| Our DFT code | r2scan+rvv10 | 500 | Zn8H2I14 | 36.418 | 8 | −132004.76466 | 2.9684 6.5682 | −0.003 | 0.0019 |
| Our DFT code | r2scan+rvv10 | 500 | Zn8H2I14 | 36.409 | 8 | −132004.76497 | 2.9700 6.5722 | −0.001 | 0.0019 |
| Our DFT code | r2scan+rvv10 | 500 | Zn8H2I14 | 36.260 | 8 | −132004.71792 | 3.1764 6.5719 | −0.003 | 0.0006 |
| Our DFT code | r2scan+rvv10 | 500 | Zn8H2I14 | 36.236 | 8 | −132004.71780 | 3.1853 6.5775 | −0.000 | 0.0016 |
| Our DFT code | r2scan+rvv10 | 500 | Zn8H2I14 | 36.990 | 8 | −132004.53812 | 2.9727 6.3772 | 0.003 | 0.0010 |
| Our DFT code | r2scan+rvv10 | 500 | Zn8H2I14 | 37.025 | 8 | −132004.53852 | 2.9598 6.3704 | 0.002 | 0.0022 |
| Our DFT code | r2scan+rvv10 | 500 | Zn8H2I14 | 36.432 | 8 | −132004.67307 | 3.1327 6.5232 | 0.001 | 0.0020 |
| Our DFT code | r2scan+rvv10 | 500 | Zn8H2I14 | 36.826 | 8 | −132004.58266 | 3.0209 6.4191 | 0.001 | 0.0012 |
